# More states and competing phases in DFT: K4TlSb6AuO18

DFT here is VASP in r²SCAN+rVV10.

S2, as DFT relaxed it:
P1; a 9.281, b 9.310, c 12.848, α 83.8, β 77.0, γ 60.1
K 0.582 0.490 0.009
K 0.033 0.325 0.461
K 0.669 0.334 0.538
K 0.866 0.671 0.970
K 0.182 0.311 0.027
K 0.345 0.991 0.540
K 0.667 0.098 0.007
K 0.706 0.990 0.461
Tl 0.008 0.658 0.555
Tl 0.360 0.666 0.446
Sb 0.429 0.327 0.257
Sb 0.940 0.002 0.746
Sb 0.766 0.329 0.248
Sb 0.607 0.002 0.750
Sb 0.766 0.659 0.249
Sb 0.276 0.328 0.750
Sb 0.100 0.654 0.245
Sb 0.942 0.328 0.754
Sb 0.093 0.000 0.249
Sb 0.611 0.657 0.746
Sb 0.438 0.993 0.249
Sb 0.279 0.657 0.753
Au 0.089 0.874 0.997
Au 0.408 0.895 0.996
O 0.123 0.872 0.838
O 0.833 0.203 0.839
O 0.789 0.919 0.835
O 0.866 0.129 0.342
O 0.806 0.460 0.341
O 0.536 0.398 0.345
O 0.043 0.129 0.658
O 0.102 0.793 0.665
O 0.768 0.066 0.655
O 0.718 0.531 0.159
O 0.999 0.199 0.161
O 0.660 0.254 0.165
O 0.452 0.201 0.842
O 0.170 0.534 0.841
O 0.117 0.258 0.841
O 0.197 0.460 0.342
O 0.141 0.793 0.331
O 0.869 0.735 0.335
O 0.375 0.459 0.660
O 0.437 0.127 0.659
O 0.103 0.397 0.658
O 0.045 0.868 0.158
O 0.332 0.527 0.162
O 0.998 0.579 0.157
O 0.784 0.538 0.838
O 0.502 0.868 0.838
O 0.457 0.583 0.838
O 0.534 0.793 0.340
O 0.471 0.124 0.345
O 0.208 0.058 0.337
O 0.701 0.799 0.661
O 0.775 0.457 0.656
O 0.433 0.732 0.660
O 0.387 0.197 0.163
O 0.667 0.863 0.159
O 0.331 0.918 0.157
K has 5 or 6 O at 2.57–3.02 Å; Tl has 3 O at 2.48–2.57 Å; Sb has 6 O at 1.97–2.07 Å; Au has 2 O at 2.00–2.02 Å.

The relaxation of S2 on the coarser k-mesh, printed by the script:
step   energy/eV  volume/Å³  force/(eV/Å)  pressure/GPa  cycles
   1  -877.89081    926.666        0.3741         2.425      20
   2  -877.91515    942.551        0.3764         1.292      13
   3  -878.04029    938.287        0.0328         0.054      13
   4   -878.0422    938.042        0.0096         0.022      15

VASP's OSZICAR for S2, on the final 3×3×2 k-mesh:
       N       E                     dE             d eps       ncg     rms          rms(c)
DAV:   1    -0.883333407141E+03   -0.88333E+03   -0.55730E+01 12900   0.831E+01    0.159E+01
DAV:   2    -0.877764849869E+03    0.55686E+01   -0.19990E+01 12780   0.709E+01    0.495E+00
DAV:   3    -0.878002207478E+03   -0.23736E+00   -0.59003E+00 13250   0.163E+01    0.483E+00
DAV:   4    -0.878034314126E+03   -0.32107E-01   -0.64176E-01 13170   0.783E+00    0.383E+00
DAV:   5    -0.878024788893E+03    0.95252E-02   -0.10755E-01 13400   0.386E+00    0.219E+00
DAV:   6    -0.878027574341E+03   -0.27854E-02   -0.53495E-02 13400   0.294E+00    0.866E-01
DAV:   7    -0.878027255353E+03    0.31899E-03   -0.20308E-02 13310   0.167E+00    0.557E-01
DAV:   8    -0.878027411893E+03   -0.15654E-03   -0.34823E-03 13050   0.531E-01    0.551E-01
DAV:   9    -0.878028069816E+03   -0.65792E-03   -0.86476E-04 11070   0.447E-01    0.676E-01
DAV:  10    -0.878026589566E+03    0.14803E-02   -0.79680E-03 11960   0.204E+00    0.161E-01
DAV:  11    -0.878026850619E+03   -0.26105E-03   -0.35438E-03 12890   0.508E-01    0.192E-01
DAV:  12    -0.878026758214E+03    0.92405E-04   -0.37293E-04 10140   0.239E-01    0.161E-01
DAV:  13    -0.878026637313E+03    0.12090E-03   -0.14387E-04  8270   0.224E-01    0.123E-01
DAV:  14    -0.878026602005E+03    0.35309E-04   -0.28287E-04  9220   0.226E-01    0.633E-02
DAV:  15    -0.878026616139E+03   -0.14135E-04   -0.86568E-05  6960   0.107E-01
   1 F= -.87802662E+03 E0= -.87802662E+03  d E =-.220556E-47

S4, as DFT relaxed it:
P1; a 9.278, b 9.312, c 12.852, α 84.0, β 77.2, γ 60.1
K 0.579 0.493 0.009
K 0.036 0.321 0.461
K 0.668 0.335 0.538
K 0.864 0.672 0.971
K 0.008 0.659 0.543
K 0.180 0.312 0.028
K 0.665 0.101 0.007
K 0.700 0.995 0.461
Tl 0.362 0.673 0.446
Tl 0.338 0.990 0.554
Sb 0.429 0.330 0.257
Sb 0.939 0.999 0.747
Sb 0.766 0.331 0.247
Sb 0.607 0.000 0.751
Sb 0.766 0.660 0.249
Sb 0.273 0.329 0.751
Sb 0.099 0.657 0.247
Sb 0.941 0.329 0.754
Sb 0.093 0.002 0.249
Sb 0.611 0.657 0.746
Sb 0.438 0.996 0.248
Sb 0.276 0.656 0.754
Au 0.088 0.873 0.998
Au 0.407 0.895 0.996
O 0.122 0.872 0.839
O 0.833 0.202 0.838
O 0.787 0.919 0.836
O 0.866 0.132 0.341
O 0.806 0.461 0.341
O 0.536 0.401 0.344
O 0.042 0.127 0.659
O 0.101 0.792 0.665
O 0.768 0.064 0.655
O 0.721 0.532 0.157
O 0.998 0.200 0.160
O 0.658 0.257 0.163
O 0.451 0.200 0.841
O 0.168 0.534 0.842
O 0.117 0.257 0.842
O 0.197 0.464 0.345
O 0.136 0.798 0.335
O 0.869 0.733 0.339
O 0.374 0.458 0.662
O 0.435 0.126 0.659
O 0.101 0.396 0.659
O 0.045 0.868 0.159
O 0.331 0.530 0.164
O 0.998 0.582 0.158
O 0.782 0.538 0.839
O 0.500 0.868 0.838
O 0.456 0.584 0.838
O 0.533 0.792 0.336
O 0.476 0.126 0.342
O 0.207 0.062 0.335
O 0.701 0.798 0.661
O 0.775 0.457 0.657
O 0.432 0.732 0.661
O 0.385 0.201 0.162
O 0.668 0.865 0.159
O 0.332 0.918 0.156
K has 5 or 6 O at 2.57–3.04 Å; Tl has 3 O at 2.48–2.53 Å; Sb has 6 O at 1.97–2.06 Å; Au has 2 O at 2.01–2.02 Å.

The relaxation of S4 on the coarser k-mesh, printed by the script:
step   energy/eV  volume/Å³  force/(eV/Å)  pressure/GPa  cycles
   1  -877.85942     927.73        0.3776         2.459      12
   2  -877.88265    943.755        0.3786         1.278      14
   3  -878.00957    938.869        0.0403         0.081      13
   4  -878.01255    938.725        0.0172         0.019      15

VASP's OSZICAR for S4, on the final 3×3×2 k-mesh:
       N       E                     dE             d eps       ncg     rms          rms(c)
DAV:   1    -0.878414374302E+03   -0.87841E+03   -0.15122E+01 12200   0.295E+01    0.526E+00
DAV:   2    -0.878032315378E+03    0.38206E+00   -0.23294E+00 12900   0.220E+01    0.428E+00
DAV:   3    -0.878002752725E+03    0.29563E-01   -0.48599E-01 13380   0.598E+00    0.320E+00
DAV:   4    -0.878001607951E+03    0.11448E-02   -0.98175E-02 13400   0.339E+00    0.189E+00
DAV:   5    -0.878003334443E+03   -0.17265E-02   -0.69184E-02 13400   0.239E+00    0.453E-01
DAV:   6    -0.878003533240E+03   -0.19880E-03   -0.15177E-02 13380   0.124E+00    0.379E-01
DAV:   7    -0.878003660191E+03   -0.12695E-03   -0.44000E-03 12790   0.681E-01    0.162E-01
DAV:   8    -0.878003643918E+03    0.16273E-04   -0.16677E-03 12830   0.583E-01    0.165E-01
DAV:   9    -0.878003641391E+03    0.25272E-05   -0.45880E-04  9800   0.179E-01    0.528E-02
DAV:  10    -0.878003632690E+03    0.87007E-05   -0.11099E-04  7550   0.141E-01
   1 F= -.87800363E+03 E0= -.87800363E+03  d E =-.558757E-68

S296, as DFT relaxed it:
P-1; a 9.274, b 9.326, c 12.893, α 74.7, β 79.4, γ 60.3
K 2i 0.002 0.680 0.961
K 2i 0.671 0.343 0.963
K 2i 0.656 0.540 0.526
K 2i 0.664 0.988 0.035
Tl 2i 0.956 0.200 0.453
Sb 2i 0.692 0.738 0.762
Sb 2i 0.025 0.409 0.754
Sb 2i 0.310 0.917 0.249
Sb 2i 0.023 0.080 0.756
Sb 2i 0.361 0.740 0.756
Sb 2i 0.643 0.593 0.240
Au 2i 0.682 0.996 0.498
O 2i 0.484 0.177 0.848
O 2i 0.246 0.975 0.664
O 2i 0.090 0.979 0.332
O 2i 0.626 0.974 0.661
O 2i 0.521 0.218 0.148
O 2i 0.255 0.145 0.155
O 2i 0.086 0.180 0.848
O 2i 0.146 0.446 0.851
O 2i 0.574 0.693 0.672
O 2i 0.097 0.356 0.330
O 2i 0.818 0.510 0.852
O 2i 0.569 0.313 0.665
O 2i 0.952 0.310 0.667
O 2i 0.586 0.485 0.148
O 2i 0.702 0.362 0.334
O 2i 0.850 0.150 0.156
O 2i 0.763 0.634 0.333
O 2i 0.187 0.883 0.153
K has 3 or 6 O at 2.44–2.90 Å; Tl has 4 O at 2.50–2.92 Å; Sb has 6 O at 1.97–2.09 Å; Au has 2 O at 2.05 Å.

The relaxation of S296 on the coarser k-mesh, printed by the script:
step   energy/eV  volume/Å³  force/(eV/Å)  pressure/GPa  cycles
   1  -877.50056    921.247        0.3726         2.482      11
   2  -877.52923     937.56        0.3779         1.171      13
   3  -877.64987    932.766        0.0308         0.102      14
   4  -877.65336    932.415        0.0156         0.018      14

VASP's OSZICAR for S296, on the final 3×3×2 k-mesh:
       N       E                     dE             d eps       ncg     rms          rms(c)
DAV:   1    -0.877809684104E+03   -0.87781E+03   -0.10705E+01 12700   0.340E+01    0.739E+00
DAV:   2    -0.877633865350E+03    0.17582E+00   -0.17352E+00 13260   0.201E+01    0.474E+00
DAV:   3    -0.877643841861E+03   -0.99765E-02   -0.59548E-01 13400   0.802E+00    0.209E+00
DAV:   4    -0.877650722033E+03   -0.68802E-02   -0.14216E-01 13400   0.380E+00    0.123E+00
DAV:   5    -0.877653801566E+03   -0.30795E-02   -0.25244E-02 13400   0.118E+00    0.649E-01
DAV:   6    -0.877653116072E+03    0.68549E-03   -0.73404E-03 13300   0.114E+00    0.339E-01
DAV:   7    -0.877653176078E+03   -0.60006E-04   -0.30194E-03 13180   0.528E-01    0.109E-01
DAV:   8    -0.877653249921E+03   -0.73844E-04   -0.91029E-04 11920   0.370E-01    0.535E-02
DAV:   9    -0.877653269814E+03   -0.19893E-04   -0.19008E-04  8300   0.130E-01    0.365E-02
DAV:  10    -0.877653272957E+03   -0.31425E-05   -0.61311E-05  6730   0.102E-01
   1 F= -.87765327E+03 E0= -.87765327E+03  d E =-.273766E-20

S512, as DFT relaxed it:
P-1; a 9.317, b 9.319, c 12.809, α 94.3, β 98.9, γ 120.0
K 2i 0.681 0.515 0.041
K 2i 0.654 0.158 0.964
K 2i 0.012 0.175 0.035
K 2i 0.429 0.114 0.529
Tl 2i 0.143 0.379 0.525
Sb 2i 0.251 0.100 0.761
Sb 2i 0.909 0.100 0.753
Sb 2i 0.755 0.235 0.246
Sb 2i 0.084 0.565 0.239
Sb 2i 0.578 0.769 0.757
Sb 2i 0.581 0.431 0.758
Au 1h 0.500 0.500 0.500
Au 1b 0.000 0.000 0.500
O 2i 0.680 0.333 0.671
O 2i 0.880 0.257 0.850
O 2i 0.790 0.078 0.150
O 2i 0.481 0.264 0.855
O 2i 0.042 0.718 0.332
O 2i 0.990 0.389 0.331
O 2i 0.673 0.949 0.669
O 2i 0.478 0.860 0.849
O 2i 0.187 0.471 0.149
O 2i 0.656 0.334 0.334
O 2i 0.012 0.001 0.661
O 2i 0.850 0.406 0.150
O 2i 0.816 0.921 0.843
O 2i 0.385 0.394 0.340
O 2i 0.292 0.948 0.670
O 2i 0.550 0.594 0.846
O 2i 0.139 0.185 0.846
O 2i 0.655 0.723 0.330
K has 4 or 6 O at 2.48–2.92 Å; Tl has 4 O at 2.61–2.98 Å; Sb has 6 O at 1.98–2.09 Å; Au has 2 O at 2.05–2.06 Å.

The relaxation of S512 on the coarser k-mesh, printed by the script:
step   energy/eV  volume/Å³  force/(eV/Å)  pressure/GPa  cycles
   1  -877.33761    923.684        0.3786         2.457      10
   2  -877.48588    934.714        0.0354         0.171      15
   3  -877.48716    936.451        0.0197        -0.075      14

VASP's OSZICAR for S512, on the final 3×3×2 k-mesh:
       N       E                     dE             d eps       ncg     rms          rms(c)
DAV:   1    -0.877444698477E+03   -0.87744E+03   -0.13736E+01 12610   0.372E+01    0.795E+00
DAV:   2    -0.877471838815E+03   -0.27140E-01   -0.16462E+00 12900   0.184E+01    0.470E+00
DAV:   3    -0.877470733376E+03    0.11054E-02   -0.36972E-01 13150   0.782E+00    0.125E+00
DAV:   4    -0.877481273206E+03   -0.10540E-01   -0.13203E-01 13380   0.330E+00    0.106E+00
DAV:   5    -0.877481938577E+03   -0.66537E-03   -0.21597E-02 13400   0.156E+00    0.480E-01
DAV:   6    -0.877482364929E+03   -0.42635E-03   -0.67780E-03 13400   0.669E-01    0.164E-01
DAV:   7    -0.877482450375E+03   -0.85446E-04   -0.18081E-03 12380   0.422E-01    0.123E-01
DAV:   8    -0.877482477752E+03   -0.27377E-04   -0.58382E-04 12430   0.215E-01    0.642E-02
DAV:   9    -0.877482481040E+03   -0.32881E-05   -0.10833E-04  7760   0.125E-01
   1 F= -.87748248E+03 E0= -.87748248E+03  d E =-.483195E-46

S1184, as DFT relaxed it:
Cm; a 15.348, b 9.225, c 7.266, α 90.0, β 114.6, γ 90.0
K 4b 0.934 0.327 0.356
K 2a 0.129 0.500 0.775
K 2a 0.553 0.500 0.559
Tl 2a 0.738 0.500 0.062
Sb 4b 0.161 0.671 0.318
Sb 4b 0.993 0.827 0.979
Sb 4b 0.823 0.333 0.662
Au 2a 0.331 0.500 0.157
O 2a 0.085 0.500 0.340
O 4b 0.102 0.694 0.017
O 4b 0.930 0.803 0.681
O 4b 0.218 0.693 0.618
O 4b 0.057 0.814 0.281
O 2a 0.564 0.500 0.947
O 2a 0.414 0.500 0.005
O 4b 0.765 0.311 0.356
O 4b 0.889 0.308 0.961
O 2a 0.901 0.500 0.633
O 2a 0.744 0.500 0.676
O 2a 0.242 0.500 0.299
K has 5 or 6 O at 2.53–3.01 Å; Tl has 4 O at 2.44–2.85 Å; Sb has 6 O at 1.98–2.06 Å; Au has 2 O at 2.01–2.02 Å.

The relaxation of S1184 on the coarser k-mesh, printed by the script:
step   energy/eV  volume/Å³  force/(eV/Å)  pressure/GPa  cycles
   1  -438.40778    461.512        0.3514         2.512      11
   2  -438.41764    470.799        0.3601         1.022      19
   3  -438.47767    467.738        0.0371         0.009      13

VASP's OSZICAR for S1184, on the final 4×3×3 k-mesh:
       N       E                     dE             d eps       ncg     rms          rms(c)
DAV:   1    -0.449686931988E+03   -0.44969E+03   -0.15187E+02  8608   0.171E+02    0.238E+01
DAV:   2    -0.438183824885E+03    0.11503E+02   -0.31519E+01  8924   0.108E+02    0.155E+01
DAV:   3    -0.438460618263E+03   -0.27679E+00   -0.98866E+00  9208   0.237E+01    0.891E+00
DAV:   4    -0.438514374497E+03   -0.53756E-01   -0.97583E-01  9016   0.242E+01    0.405E+00
DAV:   5    -0.438499140248E+03    0.15234E-01   -0.18469E-01  9424   0.459E+00    0.151E+00
DAV:   6    -0.438478588981E+03    0.20551E-01   -0.70292E-02  9520   0.402E+00    0.437E-01
DAV:   7    -0.438478866634E+03   -0.27765E-03   -0.25373E-02  9488   0.191E+00    0.410E-01
DAV:   8    -0.438479736163E+03   -0.86953E-03   -0.10577E-02  9520   0.121E+00    0.219E-01
DAV:   9    -0.438479657597E+03    0.78567E-04   -0.28324E-03  9176   0.891E-01    0.158E-01
DAV:  10    -0.438479728550E+03   -0.70953E-04   -0.58013E-04  8256   0.257E-01    0.427E-02
DAV:  11    -0.438479719148E+03    0.94025E-05   -0.98299E-05  6416   0.182E-01    0.300E-02
DAV:  12    -0.438479716074E+03    0.30736E-05   -0.16593E-05  4640   0.921E-02
   1 F= -.43847972E+03 E0= -.43847972E+03  d E =-.100477E-82
